# Local structure and the atoms' vibrations: AgB3PbF12, polymorph S14

The nominal charges in AgB3PbF12 are Ag +1, B +3, Pb +2 and F -1.

Local structure and the atoms' vibrations of polymorph S14: near contacts, from the learned potential's harmonic phonons
| Pair | Contacts in the primitive cell | Mean length (Å) | Static variance (Å²) | Thermal σ² at 20 K (Å²) | At 300 K | Range of lengths (Å) | Range of σ² at 300 K |
| --- | --- | --- | --- | --- | --- | --- | --- |
| B–F | 24 | 1.396 | 0.0001 | 0.0024 | 0.0026 | 1.383 to 1.405 | 0.0024 to 0.0027 |
| Ag–F | 14 | 2.566 | 0.0219 | 0.0064 | 0.0275 | 2.400 to 2.837 | 0.0125 to 0.0587 |
| Pb–F | 18 | 2.621 | 0.0117 | 0.0050 | 0.0207 | 2.444 to 2.763 | 0.0105 to 0.0309 |

The atoms' vibrations in S14, where β is the reduced partition function ratio for a nominal isotope one unit heavier than the element's mean mass
| Element | Kinetic energy at 300 K (meV) | Mean force constant (N/m) | 1000 ln β per mass unit at 300 K | At 600 K |
| --- | --- | --- | --- | --- |
| B | 90.87 | 613 | 170.64 | 53.03 |
| F | 51.39 | 226 | 24.40 | 6.88 |
| Ag | 39.31 | 46 | 0.19 | 0.05 |
| Pb | 39.24 | 81 | 0.09 | 0.02 |

Limits and warnings
The motion is harmonic, so the peaks are symmetric. These values have no error bar of their own. In a shaken cell the potential's harmonic forces are 1.03 times r²SCAN+rVV10's, and σ² goes as the inverse square root of that ratio when cold and as its inverse when hot.
With the force constants interpolated between the supercell's own wave vectors, S14 has imaginary modes down to 0.11i THz, which are left out of any sum that meets them. At q = (−1/17, 1/17, −1/17) in the conventional cell's reciprocal axes, interpolation gives 0.11i THz, and a supercell that holds that wave vector gives 0.20 THz. So that mode is an artefact of the interpolation.
In S14 59% of the rms force at 600 K isn't harmonic, so its values at that temperature and above are rough.
For Ag in S14 53% of the rms force isn't harmonic at 300 K, so that element's motion is rough from there.
No separate long-range electric term is added to the phonons, so the splitting of longitudinal from transverse optical modes is missing at Γ and rough near it.
Neutrons are strongly absorbed by natural B, and that absorption is left out.

Wall time and hardware
The phonons, the pair distributions and the neutron spectra together, in the learned potential, for S14 (34 atoms in the cell): 70 s on one H100 and 20 CPU cores, both shared with up to five other calculations.
